# Thermal expansion and heat capacity: Ti6Sn2PbBr36, polymorph F2

The nominal charges in Ti6Sn2PbBr36 are Ti +4, Sn +4, Pb +4 and Br -1.

The phonons here are calculated in the learned interatomic potential that was used for the structure search.

Polymorph F2 is an ensemble of orderings. The values are for ordering F2-3 (P1, 45 atoms), ordering F2-1 (I222, 45 atoms) and ordering F2-6 (P1, 45 atoms), which stand for 86%, 8% and 6% of its weight at 300 K, each for itself and for any uncalculated orderings that are assigned to it. Its values are their averages with those weights, scaled to add up to one, at every temperature, and a spread is their weighted standard deviation. Each is a periodic ordering, so disorder within a crystal isn't included. The structure F2-4 wasn't calculated here. Its share is assigned to F2-3, which has nearly the same energy and volume in DFT.

## Ordering F2-3

The ordering (P1, 45 atoms) was taken from DFT and relaxed again in the learned potential, since phonons need a structure at rest in the forces that are used. Its volume went from 34.675 to 34.001 Å³ per atom, a change of −1.9%, and the furthest that an atom moved within the cell was 0.033 Å. The conventional cell is then a = 10.920, b = 13.031 and c = 13.041 Å, with α = 79.9°, β = 65.2° and γ = 65.2°.

The force constants come from moving each of the 45 atoms of the primitive cell by ±0.02 Å along three axes, in a supercell of 1260 atoms whose shortest repeat is 36.8 Å. On a mesh of 8×6×6 wave vectors, which avoids Γ, the frequencies reach 12.21 THz and average 3.83 THz. As interpolated, the lowest is imaginary, at 0.04i THz, and the 0.03% of the modes that are imaginary or under 0.1 THz are left out of every sum.

The softest interpolated modes were calculated again in supercells that hold their wave vectors, which are given in the conventional cell's reciprocal axes.

| q | Atoms in the supercell | Lowest mode as interpolated (THz) | Calculated directly (THz) |
| --- | --- | --- | --- |
| (2/13, 1/13, 1/13) | 585 | 0.11i | 0.18 |
| (−1/8, 0, 0) | 360 | 0.09i | 0.15 |

## Ordering F2-1

The ordering (I222, 45 atoms) was taken from DFT and relaxed again in the learned potential, since phonons need a structure at rest in the forces that are used. Its volume went from 34.739 to 33.977 Å³ per atom, a change of −2.2%, and the furthest that an atom moved within the cell was 0.026 Å. The conventional cell is then a = 10.924, b = 16.751 and c = 16.711 Å, with α = 90.0°, β = 90.0° and γ = 90.0°.

The force constants come from moving each of the 45 atoms of the primitive cell by ±0.02 Å along three axes, in a supercell of 1260 atoms whose shortest repeat is 36.8 Å. On a mesh of 8×6×6 wave vectors, which avoids Γ, the frequencies reach 12.23 THz and average 3.83 THz. As interpolated, the lowest is imaginary, at 0.07i THz, and the 0.02% of the modes that are imaginary or under 0.1 THz are left out of every sum.

The softest interpolated modes were calculated again in supercells that hold their wave vectors, which are given in the conventional cell's reciprocal axes.

| q | Atoms in the supercell | Lowest mode as interpolated (THz) | Calculated directly (THz) |
| --- | --- | --- | --- |
| (−1/9, 0, −1/9) | 405 | 0.10i | 0.13 |
| (1/8, 0, 1/8) | 360 | 0.09i | 0.15 |

## Ordering F2-6

The ordering (P1, 45 atoms) was taken from DFT and relaxed again in the learned potential, since phonons need a structure at rest in the forces that are used. Its volume went from 34.869 to 34.048 Å³ per atom, a change of −2.4%, and the furthest that an atom moved within the cell was 0.038 Å. The conventional cell is then a = 10.912, b = 13.031 and c = 13.059 Å, with α = 79.9°, β = 65.3° and γ = 65.2°.

The force constants come from moving each of the 45 atoms of the primitive cell by ±0.02 Å along three axes, in a supercell of 1170 atoms whose shortest repeat is 36.0 Å. On a mesh of 8×6×6 wave vectors, which avoids Γ, the frequencies reach 12.20 THz and average 3.82 THz. As interpolated, the lowest is imaginary, at 0.11i THz, and the 0.03% of the modes that are imaginary or under 0.1 THz are left out of every sum.

The softest interpolated modes were calculated again in supercells that hold their wave vectors, which are given in the conventional cell's reciprocal axes.

| q | Atoms in the supercell | Lowest mode as interpolated (THz) | Calculated directly (THz) |
| --- | --- | --- | --- |
| (1/9, 1/9, 0) | 405 | 0.13i | 0.13 |
| (−1/8, −1/8, 0) | 360 | 0.13i | 0.15 |

The harmonic modes give the following.

| T (K) | Heat capacity at a fixed cell (J/(K mol of atoms)) | Vibrational entropy (J/(K mol of atoms)) |
| --- | --- | --- |
| 50 | 14.50 | 13.17 |
| 100 | 18.78 | 24.75 |
| 150 | 21.02 | 32.82 |
| 200 | 22.33 | 39.07 |
| 250 | 23.11 | 44.14 |
| 300 | 23.60 | 48.40 |
| 350 | 23.93 | 52.06 |
| 400 | 24.15 | 55.27 |
| 450 | 24.30 | 58.13 |
| 500 | 24.42 | 60.70 |
| 600 | 24.57 | 65.16 |
| 700 | 24.67 | 68.96 |
| 800 | 24.73 | 72.25 |
| 900 | 24.77 | 75.17 |
| 1000 | 24.80 | 77.78 |

As a test, six supercells were drawn from the harmonic phonons' own distribution of displacements, with zero-point motion. This is the rms force that the harmonic constants miss in them, as a share of the whole, at the first of 100, 300 and 600 K where it passes 40%. The test's supercell is smaller than the phonons', and has harmonic constants of its own. A large share need not shift an element's mean frequency much.

| T (K) | All atoms of ordering F2-3 | Ti | Br | Sn | Pb |
| --- | --- | --- | --- | --- | --- |
| 300 | 38% | 31% | 43% | 29% | 26% |
| 600 | 50% | 39% | 55% | 44% | 47% |

| T (K) | All atoms of ordering F2-1 | Ti | Br | Sn | Pb |
| --- | --- | --- | --- | --- | --- |
| 300 | 38% | 29% | 43% | 33% | 29% |
| 600 | 52% | 43% | 57% | 37% | 51% |

| T (K) | All atoms of ordering F2-6 | Ti | Br | Sn | Pb |
| --- | --- | --- | --- | --- | --- |
| 300 | 38% | 30% | 42% | 33% | 35% |
| 600 | 52% | 40% | 59% | 37% | 34% |

Ordering F2-3's thermal expansion couldn't be calculated. To first order, warming to 300 K would strain it by 2.0% in the mean and 2.5% along one direction, and that theory is used only up to 1.7% and 3%. On the 8×6×6 mesh that gives the expansion, which can miss softer modes between its points, its lowest interpolated branch reaches 0.04i THz, and so soft a branch can make the strains from warming far too large. Ordering F2-1's thermal expansion couldn't be calculated. To first order, warming to 300 K would strain it by 2.0% in the mean and 2.5% along one direction, and that theory is used only up to 1.7% and 3%. On the 8×6×6 mesh that gives the expansion, which can miss softer modes between its points, its lowest interpolated branch reaches 0.07i THz, and so soft a branch can make the strains from warming far too large. Ordering F2-6's thermal expansion couldn't be calculated. To first order, warming to 300 K would strain it by 2.0% in the mean and 2.5% along one direction, and that theory is used only up to 1.7% and 3%. On the 8×6×6 mesh that gives the expansion, which can miss softer modes between its points, its lowest interpolated branch reaches 0.11i THz, and so soft a branch can make the strains from warming far too large. With the force constants interpolated between the supercell's own wave vectors, ordering F2-3 has imaginary modes down to 0.11i THz, which are left out of any sum that meets them. At q = (2/13, 1/13, 1/13) in the conventional cell's reciprocal axes, interpolation gives 0.11i THz, and a supercell that holds that wave vector gives 0.18 THz. So that mode is an artefact of the interpolation. With the force constants interpolated between the supercell's own wave vectors, ordering F2-1 has imaginary modes down to 0.10i THz, which are left out of any sum that meets them. At q = (−1/9, 0, −1/9) in the conventional cell's reciprocal axes, interpolation gives 0.10i THz, and a supercell that holds that wave vector gives 0.13 THz. So that mode is an artefact of the interpolation. With the force constants interpolated between the supercell's own wave vectors, ordering F2-6 has imaginary modes down to 0.13i THz, which are left out of any sum that meets them. At q = (1/9, 1/9, 0) in the conventional cell's reciprocal axes, interpolation gives 0.13i THz, and a supercell that holds that wave vector gives 0.13 THz. So that mode is an artefact of the interpolation. In ordering F2-3 50% of the rms force at 600 K isn't harmonic, so its values at that temperature and above are rough. For Br in ordering F2-3 43% of the rms force isn't harmonic at 300 K, so that element's motion is rough from there. In ordering F2-1 52% of the rms force at 600 K isn't harmonic, so its values at that temperature and above are rough. For Br in ordering F2-1 43% of the rms force isn't harmonic at 300 K, so that element's motion is rough from there. In ordering F2-6 52% of the rms force at 600 K isn't harmonic, so its values at that temperature and above are rough. For Br in ordering F2-6 42% of the rms force isn't harmonic at 300 K, so that element's motion is rough from there. No separate long-range electric term is added to the phonons, so the splitting of longitudinal from transverse optical modes is missing at Γ and rough near it. Values above room temperature assume that the phase survives.
